# More states and competing phases in DFT: Sr2Eu2MnMo12Pb7O36

DFT here is VASP in r²SCAN+rVV10.

Mo6O11, as DFT relaxed it:
P-1; a 5.569, b 7.379, c 9.908, α 89.6, β 83.6, γ 74.3
Mo 2i 0.272 0.641 0.589
Mo 2i 0.271 0.143 0.588
Mo 2i 0.660 0.303 0.055
Mo 2i 0.186 0.570 0.239
Mo 2i 0.182 0.075 0.238
Mo 2i 0.329 0.195 0.946
O 2i 0.167 0.268 0.777
O 2i 0.860 0.078 0.351
O 2i 0.088 0.695 0.424
O 2i 0.273 0.461 0.036
O 2i 0.022 0.163 0.065
O 2i 0.372 0.018 0.398
O 2i 0.402 0.362 0.528
O 2i 0.311 0.795 0.158
O 2i 0.060 0.353 0.299
O 2i 0.519 0.081 0.120
O 2i 0.552 0.416 0.244
Mo has 6 O at 1.98–2.21 Å; Mo–Mo contacts of 2.54 Å.

The relaxation of Mo6O11 on the coarser k-mesh, printed by the script:
step   energy/eV  volume/Å³  force/(eV/Å)  pressure/GPa  cycles
   1  -510.56313    419.759        1.0197       -12.459      48
   2  -511.55925    407.368        0.7987        -6.666      21
   3  -511.82124    398.824        0.8397        -2.705      15
   4  -512.11891    391.446        1.7193         0.489      17
   5  -512.34804    385.442        1.4833         3.853      13
   6  -512.58079    385.387        0.5713         2.854      13
   7  -512.67687    389.206        0.1736         0.236      13
   8  -512.68454    390.022        0.1728        -0.413      13
   9  -512.68986    389.462        0.0191         -0.04      14

VASP's OSZICAR for Mo6O11, on the final 6×5×4 k-mesh:
       N       E                     dE             d eps       ncg     rms          rms(c)
DAV:   1     0.515786972172E+04    0.51579E+04   -0.18695E+05 52120   0.195E+03
DAV:   2     0.350062544343E+02   -0.51229E+04   -0.47653E+04 52456   0.116E+03
DAV:   3    -0.699860241121E+03   -0.73487E+03   -0.71224E+03 79576   0.378E+02
DAV:   4    -0.732569017409E+03   -0.32709E+02   -0.30902E+02 79336   0.852E+01
DAV:   5    -0.734708483122E+03   -0.21395E+01   -0.19845E+01 79976   0.144E+01
DAV:   6    -0.735006938602E+03   -0.29846E+00   -0.28406E+00 80648   0.427E+00    0.553E+01
DAV:   7    -0.523409972630E+03    0.21160E+03   -0.62142E+01 71400   0.456E+01    0.288E+01
DAV:   8    -0.509972312153E+03    0.13438E+02   -0.85312E+01 79600   0.383E+01    0.163E+01
DAV:   9    -0.511388308960E+03   -0.14160E+01   -0.87146E+00 77432   0.134E+01    0.148E+01
DAV:  10    -0.511863562572E+03   -0.47525E+00   -0.72715E-01 77144   0.458E+00    0.131E+01
DAV:  11    -0.512533669757E+03   -0.67011E+00   -0.23537E+00 69736   0.616E+00    0.498E+00
DAV:  12    -0.512589577883E+03   -0.55908E-01   -0.26507E-01 77456   0.337E+00    0.316E+00
DAV:  13    -0.512695570808E+03   -0.10599E+00   -0.26140E-01 80312   0.258E+00    0.105E+00
DAV:  14    -0.512705174162E+03   -0.96034E-02   -0.41328E-02 76296   0.137E+00    0.738E-01
DAV:  15    -0.512705299789E+03   -0.12563E-03   -0.11801E-02 76832   0.613E-01    0.396E-01
DAV:  16    -0.512706615500E+03   -0.13157E-02   -0.33330E-03 73104   0.257E-01    0.213E-01
DAV:  17    -0.512706944958E+03   -0.32946E-03   -0.70227E-04 74572   0.981E-02    0.924E-02
DAV:  18    -0.512706936989E+03    0.79692E-05   -0.81507E-05 63088   0.551E-02
   1 F= -.51270694E+03 E0= -.51268791E+03  d E =-.380498E-01  mag=    24.0003

Eu6MoO12, as DFT relaxed it:
R-3; a 9.866, b 9.866, c 9.528, α 90.0, β 90.0, γ 120.0
Eu 18f 0.953 0.742 0.350
Mo 3a 0.000 0.000 0.000
O 18f 0.849 0.473 0.443
O 18f 0.966 0.774 0.598
Eu has 7 O at 2.21–2.62 Å; Mo has 6 O at 1.93 Å.

The relaxation of Eu6MoO12 on the coarser k-mesh, printed by the script:
step   energy/eV  volume/Å³  force/(eV/Å)  pressure/GPa  cycles
   1  -388.30651    270.377        0.0451        -1.183      35
   2  -388.31403    267.756        0.0107         -0.02      17
   3  -388.31452    267.728        0.0031         0.086      18

VASP's OSZICAR for Eu6MoO12, on the final 4×4×4 k-mesh:
       N       E                     dE             d eps       ncg     rms          rms(c)
DAV:   1     0.323654113360E+04    0.32365E+04   -0.83538E+04  9048   0.219E+03
DAV:   2     0.683056590859E+03   -0.25535E+04   -0.21544E+04  8552   0.719E+02
DAV:   3    -0.273245341922E+03   -0.95630E+03   -0.79167E+03 11256   0.349E+02
DAV:   4    -0.450980942472E+03   -0.17774E+03   -0.16880E+03 11776   0.161E+02
DAV:   5    -0.461701965966E+03   -0.10721E+02   -0.10300E+02 13568   0.484E+01
DAV:   6    -0.462318324427E+03   -0.61636E+00   -0.60613E+00 15096   0.110E+01    0.111E+02
DAV:   7    -0.385692768237E+03    0.76626E+02   -0.73380E+01 12960   0.511E+01    0.938E+01
DAV:   8    -0.387070684533E+03   -0.13779E+01   -0.29898E+01 15176   0.269E+01    0.109E+02
DAV:   9    -0.387796897153E+03   -0.72621E+00   -0.36252E+00 12664   0.838E+00    0.119E+02
DAV:  10    -0.392153963790E+03   -0.43571E+01   -0.76793E+00 13584   0.261E+01    0.989E+01
DAV:  11    -0.388349691766E+03    0.38043E+01   -0.54130E+00 12648   0.353E+01    0.102E+02
DAV:  12    -0.388060227932E+03    0.28946E+00   -0.20827E+00 13056   0.721E+00    0.718E+01
DAV:  13    -0.388249538171E+03   -0.18931E+00   -0.49155E-01 13800   0.686E+00    0.606E+01
DAV:  14    -0.388366255615E+03   -0.11672E+00   -0.23634E-01 15176   0.232E+00    0.507E+01
DAV:  15    -0.388350807118E+03    0.15448E-01   -0.67988E-02 15808   0.138E+00    0.431E+01
DAV:  16    -0.388347246254E+03    0.35609E-02   -0.28527E-02 15248   0.990E-01    0.371E+01
DAV:  17    -0.388328322611E+03    0.18924E-01   -0.57288E-02 15112   0.256E+00    0.252E+01
DAV:  18    -0.388321149086E+03    0.71735E-02   -0.36894E-02 15144   0.165E+00    0.165E+01
DAV:  19    -0.388323944235E+03   -0.27951E-02   -0.13506E-02 14392   0.111E+00    0.122E+01
DAV:  20    -0.388317229476E+03    0.67148E-02   -0.10422E-02 13768   0.121E+00    0.781E+00
DAV:  21    -0.388317005968E+03    0.22351E-03   -0.65673E-03 14200   0.638E-01    0.530E+00
DAV:  22    -0.388316315568E+03    0.69040E-03   -0.18474E-03 13232   0.389E-01    0.490E+00
DAV:  23    -0.388316695952E+03   -0.38038E-03   -0.23305E-03 13392   0.752E-01    0.431E+00
DAV:  24    -0.388315574563E+03    0.11214E-02   -0.36106E-03 15096   0.538E-01    0.217E+00
DAV:  25    -0.388315145050E+03    0.42951E-03   -0.27695E-03 13688   0.502E-01    0.429E-01
DAV:  26    -0.388315337717E+03   -0.19267E-03   -0.13890E-03 14968   0.174E-01    0.118E+00
DAV:  27    -0.388315416595E+03   -0.78878E-04   -0.29131E-04 16472   0.115E-01    0.118E+00
DAV:  28    -0.388315245212E+03    0.17138E-03   -0.31846E-04 14760   0.176E-01    0.224E-01
DAV:  29    -0.388315271294E+03   -0.26082E-04   -0.13809E-04 15432   0.117E-01    0.716E-02
DAV:  30    -0.388315291314E+03   -0.20020E-04   -0.65078E-05 13512   0.623E-02    0.716E-02
DAV:  31    -0.388315295787E+03   -0.44728E-05   -0.20619E-05  7704   0.298E-02
   1 F= -.38831530E+03 E0= -.38831530E+03  d E =-.778306E-11  mag=    36.0001

Sr2MnMoO6, as DFT relaxed it:
P21/c; a 5.629, b 5.628, c 9.733, α 90.0, β 125.2, γ 90.0
Sr 4e 0.246 0.026 0.250
Mn 2b 0.500 0.000 0.000
Mo 2c 0.000 0.000 0.500
O 4e 0.299 0.489 0.238
O 4e 0.763 0.293 0.031
O 4e 0.173 0.229 0.968
Sr has 8 O at 2.51–2.79 Å; Mn has 6 O at 2.11–2.12 Å; Mo has 6 O at 1.92–1.93 Å.

The relaxation of Sr2MnMoO6 on the coarser k-mesh, printed by the script:
step   energy/eV  volume/Å³  force/(eV/Å)  pressure/GPa  cycles
   1  -287.64593    253.582        0.0459        -0.943      22
   2  -287.65586    251.906        0.0159        -0.016      15

VASP's OSZICAR for Sr2MnMoO6, on the final 4×4×3 k-mesh:
       N       E                     dE             d eps       ncg     rms          rms(c)
DAV:   1     0.277781215635E+04    0.27778E+04   -0.99026E+04 14998   0.216E+03
DAV:   2     0.508352823814E+02   -0.27270E+04   -0.25655E+04 15860   0.110E+03
DAV:   3    -0.372357475697E+03   -0.42319E+03   -0.40348E+03 18378   0.413E+02
DAV:   4    -0.403717587644E+03   -0.31360E+02   -0.30546E+02 18304   0.110E+02
DAV:   5    -0.406311631753E+03   -0.25940E+01   -0.24568E+01 17688   0.263E+01
DAV:   6    -0.406819818190E+03   -0.50819E+00   -0.47919E+00 18216   0.983E+00    0.504E+01
DAV:   7    -0.298393800239E+03    0.10843E+03   -0.10444E+02 16464   0.918E+01    0.278E+01
DAV:   8    -0.288578736584E+03    0.98151E+01   -0.25691E+01 17752   0.321E+01    0.180E+01
DAV:   9    -0.287338465465E+03    0.12403E+01   -0.11806E+01 17600   0.194E+01    0.118E+01
DAV:  10    -0.287563828489E+03   -0.22536E+00   -0.11758E+00 17768   0.108E+01    0.916E+00
DAV:  11    -0.287628354782E+03   -0.64526E-01   -0.40781E-01 15416   0.473E+00    0.537E+00
DAV:  12    -0.287638823647E+03   -0.10469E-01   -0.78390E-01 16832   0.107E+01    0.322E+00
DAV:  13    -0.287652944689E+03   -0.14121E-01   -0.94899E-02 16784   0.235E+00    0.278E+00
DAV:  14    -0.287686430882E+03   -0.33486E-01   -0.51806E-02 16520   0.232E+00    0.178E+00
DAV:  15    -0.287660802838E+03    0.25628E-01   -0.50332E-02 17376   0.318E+00    0.919E-01
DAV:  16    -0.287662457921E+03   -0.16551E-02   -0.73629E-03 16856   0.597E-01    0.571E-01
DAV:  17    -0.287662650890E+03   -0.19297E-03   -0.11331E-03 16224   0.377E-01    0.157E-01
DAV:  18    -0.287662775632E+03   -0.12474E-03   -0.26153E-04 17280   0.129E-01    0.737E-02
DAV:  19    -0.287662807767E+03   -0.32135E-04   -0.82848E-05 13600   0.119E-01    0.932E-02
DAV:  20    -0.287662817749E+03   -0.99815E-05   -0.32212E-05 10296   0.534E-02    0.499E-02
DAV:  21    -0.287662815601E+03    0.21473E-05   -0.52692E-06  7418   0.391E-02
   1 F= -.28766282E+03 E0= -.28766273E+03  d E =-.166692E-03  mag=     9.9959

Sr2MoO4, as DFT relaxed it:
I4/mmm; a 3.939, b 3.939, c 12.711, α 90.0, β 90.0, γ 90.0
Sr 4e 0.500 0.500 0.853
Mo 2a 0.000 0.000 0.000
O 4c 0.000 0.500 0.000
O 4e 0.000 0.000 0.837
Sr has 9 O at 2.42–2.79 Å; Mo has 6 O at 1.97–2.07 Å.

The relaxation of Sr2MoO4 on the coarser k-mesh, printed by the script:
step   energy/eV  volume/Å³  force/(eV/Å)  pressure/GPa  cycles
   1  -108.34101     98.195        0.1213        -1.289      20
   2  -108.34673     97.224        0.0157         0.065      15
   3  -108.36917     97.224        0.2839         2.262      23
   4   -108.4081     98.623        0.1755         0.138      15
   5  -108.41558     98.726        0.0138        -0.161      12
   6  -108.41573     98.626        0.0004        -0.054      15

VASP's OSZICAR for Sr2MoO4, on the final 9×9×5 k-mesh:
       N       E                     dE             d eps       ncg     rms          rms(c)
DAV:   1     0.657770716110E+03    0.65777E+03   -0.33637E+04 19320   0.161E+03
DAV:   2    -0.626089566999E+02   -0.72038E+03   -0.66337E+03 27000   0.774E+02
DAV:   3    -0.146214509354E+03   -0.83606E+02   -0.81916E+02 30568   0.235E+02
DAV:   4    -0.149215069969E+03   -0.30006E+01   -0.29398E+01 31648   0.491E+01
DAV:   5    -0.149342579075E+03   -0.12751E+00   -0.12663E+00 32376   0.856E+00
DAV:   6    -0.149347728105E+03   -0.51490E-02   -0.51220E-02 32296   0.144E+00    0.228E+01
DAV:   7    -0.111223253456E+03    0.38124E+02   -0.10190E+01 31190   0.312E+01    0.130E+01
DAV:   8    -0.108276302205E+03    0.29470E+01   -0.19373E+01 32230   0.349E+01    0.115E+01
DAV:   9    -0.108425869551E+03   -0.14957E+00   -0.11216E+00 28386   0.903E+00    0.764E+00
DAV:  10    -0.108382249989E+03    0.43620E-01   -0.14748E-01 31248   0.387E+00    0.453E+00
DAV:  11    -0.108396199906E+03   -0.13950E-01   -0.21786E-01 27544   0.469E+00    0.135E+00
DAV:  12    -0.108414726503E+03   -0.18527E-01   -0.37605E-02 30816   0.189E+00    0.821E-01
DAV:  13    -0.108418591827E+03   -0.38653E-02   -0.34851E-03 29516   0.511E-01    0.671E-01
DAV:  14    -0.108419154375E+03   -0.56255E-03   -0.16373E-03 28632   0.302E-01    0.403E-01
DAV:  15    -0.108420044094E+03   -0.88972E-03   -0.11979E-03 27288   0.319E-01    0.183E-01
DAV:  16    -0.108420145371E+03   -0.10128E-03   -0.20020E-04 28912   0.109E-01    0.879E-02
DAV:  17    -0.108420183521E+03   -0.38151E-04   -0.76305E-05 28160   0.806E-02    0.863E-02
DAV:  18    -0.108420190583E+03   -0.70618E-05   -0.93572E-06 24744   0.282E-02    0.518E-02
DAV:  19    -0.108420191105E+03   -0.52200E-06   -0.81316E-06 22560   0.255E-02
   1 F= -.10842019E+03 E0= -.10841573E+03  d E =-.893067E-02  mag=     1.7690

Sr3MoO6, as DFT relaxed it:
P1; a 10.057, b 10.060, c 10.105, α 80.5, β 71.2, γ 60.5
Sr 0.477 0.644 0.762
Sr 0.591 0.380 0.262
Sr 0.054 0.366 0.715
Sr 0.885 0.657 0.213
Sr 0.753 0.939 0.776
Sr 0.170 0.050 0.309
Sr 0.084 0.663 0.870
Sr 0.970 0.317 0.089
Sr 0.709 0.301 0.882
Sr 0.258 0.701 0.137
Sr 0.201 0.363 0.347
Sr 0.787 0.687 0.567
Sr 0.339 0.018 0.915
Sr 0.580 0.022 0.151
Sr 0.463 0.313 0.641
Sr 0.502 0.718 0.381
Sr 0.156 0.977 0.658
Sr 0.856 0.985 0.360
Mo 0.998 0.000 0.999
Mo 0.657 0.670 0.007
Mo 0.333 0.334 0.000
Mo 0.158 0.668 0.510
Mo 0.823 0.334 0.514
Mo 0.495 0.018 0.503
O 0.932 0.973 0.857
O 0.112 0.007 0.115
O 0.374 0.041 0.384
O 0.662 0.972 0.580
O 0.802 0.163 0.094
O 0.216 0.837 0.898
O 0.543 0.172 0.398
O 0.473 0.839 0.589
O 0.335 0.132 0.652
O 0.679 0.859 0.356
O 0.046 0.154 0.878
O 0.960 0.856 0.118
O 0.763 0.200 0.640
O 0.087 0.885 0.476
O 0.509 0.140 0.917
O 0.465 0.832 0.129
O 0.237 0.219 0.131
O 0.603 0.778 0.842
O 0.874 0.229 0.347
O 0.262 0.681 0.632
O 0.205 0.354 0.884
O 0.773 0.779 0.004
O 0.772 0.454 0.677
O 0.037 0.682 0.387
O 0.610 0.461 0.502
O 0.341 0.614 0.349
O 0.896 0.476 0.402
O 0.234 0.451 0.538
O 0.166 0.521 0.091
O 0.848 0.506 0.918
O 0.425 0.435 0.857
O 0.710 0.560 0.183
O 0.979 0.689 0.669
O 0.544 0.562 0.009
O 0.445 0.318 0.127
O 0.043 0.219 0.524
Sr has 6 to 9 O at 2.33–2.97 Å; Mo has 6 O at 1.83–2.07 Å.

The relaxation of Sr3MoO6 on the coarser k-mesh, printed by the script:
step   energy/eV  volume/Å³  force/(eV/Å)  pressure/GPa  cycles
   1  -895.62171    855.659        0.2234        -1.589      11
   2  -895.70889    841.986        0.0506         0.054      14
   3  -895.71084    842.333        0.0185         0.021      14

VASP's OSZICAR for Sr3MoO6, on the final 3×3×3 k-mesh:
       N       E                     dE             d eps       ncg     rms          rms(c)
DAV:   1    -0.896126938781E+03   -0.89613E+03   -0.14623E+01 11610   0.162E+01    0.436E+01
DAV:   2    -0.895792309592E+03    0.33463E+00   -0.16618E+00 13530   0.819E+00    0.245E+01
DAV:   3    -0.896054783568E+03   -0.26247E+00   -0.16604E+00 13840   0.603E+00    0.445E+00
DAV:   4    -0.895699448013E+03    0.35534E+00   -0.61842E-01 13360   0.395E+00    0.893E-01
DAV:   5    -0.895711353684E+03   -0.11906E-01   -0.11213E-01 12440   0.975E-01    0.105E+00
DAV:   6    -0.895711656487E+03   -0.30280E-03   -0.79309E-03 13410   0.341E-01    0.645E-01
DAV:   7    -0.895711578827E+03    0.77660E-04   -0.15841E-03 12350   0.148E-01    0.197E-01
DAV:   8    -0.895711565276E+03    0.13551E-04   -0.19056E-04 11280   0.705E-02    0.474E-02
DAV:   9    -0.895711562111E+03    0.31654E-05   -0.87482E-05  9020   0.369E-02
   1 F= -.89571156E+03 E0= -.89571156E+03  d E =-.786577E-51

MnO, as DFT relaxed it:
Fm-3m; a 4.439, b 4.439, c 4.439, α 90.0, β 90.0, γ 90.0
Mn 4a 0.000 0.000 0.000
O 4b 0.500 0.000 0.000
Mn has 6 O at 2.22 Å.

The relaxation of MnO on the coarser k-mesh, printed by the script:
step  energy/eV  volume/Å³  force/(eV/Å)  pressure/GPa  cycles
   1  -25.56243     21.998             0        -1.032      21
   2  -25.56281     21.871             0        -0.065      14

VASP's OSZICAR for MnO, on the final 13×13×13 k-mesh:
       N       E                     dE             d eps       ncg     rms          rms(c)
DAV:   1     0.149328111612E+03    0.14933E+03   -0.13537E+04 13776   0.139E+03
DAV:   2    -0.317575452153E+02   -0.18109E+03   -0.17063E+03 15952   0.378E+02
DAV:   3    -0.360261651843E+02   -0.42686E+01   -0.42636E+01 14800   0.649E+01
DAV:   4    -0.360756393618E+02   -0.49474E-01   -0.49470E-01 13920   0.505E+00
DAV:   5    -0.360779864372E+02   -0.23471E-02   -0.23471E-02 15856   0.118E+00
DAV:   6    -0.360780095250E+02   -0.23088E-04   -0.23089E-04 14176   0.985E-02    0.153E+01
DAV:   7    -0.258901128098E+02    0.10188E+02   -0.10219E+01 16032   0.588E+01    0.537E+00
DAV:   8    -0.255082647601E+02    0.38185E+00   -0.25781E+00 17728   0.187E+01    0.296E+00
DAV:   9    -0.255443307072E+02   -0.36066E-01   -0.16754E-01 15136   0.325E+00    0.229E+00
DAV:  10    -0.255613342440E+02   -0.17004E-01   -0.26909E-01 14224   0.106E+01    0.819E-01
DAV:  11    -0.255634649105E+02   -0.21307E-02   -0.18801E-02 15840   0.301E+00    0.293E-01
DAV:  12    -0.255631104511E+02    0.35446E-03   -0.58610E-03 15024   0.635E-01    0.184E-01
DAV:  13    -0.255632664788E+02   -0.15603E-03   -0.13179E-03 14208   0.982E-01    0.955E-02
DAV:  14    -0.255632098268E+02    0.56652E-04   -0.80568E-05 16000   0.116E-01    0.654E-02
DAV:  15    -0.255630456147E+02    0.16421E-03   -0.16756E-04 13824   0.365E-01    0.148E-02
DAV:  16    -0.255630587345E+02   -0.13120E-04   -0.10372E-05 15840   0.297E-02    0.666E-03
DAV:  17    -0.255630656152E+02   -0.68807E-05   -0.30062E-06 14544   0.111E-02    0.185E-03
DAV:  18    -0.255630688701E+02   -0.32549E-05   -0.13591E-07  9008   0.382E-03    0.720E-04
DAV:  19    -0.255630714262E+02   -0.25562E-05   -0.66831E-08  7904   0.518E-03    0.670E-04
DAV:  20    -0.255630717522E+02   -0.32594E-06   -0.20003E-08  7680   0.109E-03
   1 F= -.25563072E+02 E0= -.25562942E+02  d E =-.259907E-03  mag=     4.9986

Mo, as DFT relaxed it:
Im-3m; a 3.146, b 3.146, c 3.146, α 90.0, β 90.0, γ 90.0
Mo 2a 0.000 0.000 0.000
Mo has 14 neighbours at 2.72–3.15 Å.

The relaxation of Mo on the coarser k-mesh, printed by the script:
step  energy/eV  volume/Å³  force/(eV/Å)  pressure/GPa  cycles
   1  -26.61289     15.892             0        -5.624       7
   2   -26.6192     15.522             0         0.324      10
   3  -26.64099     15.522             0         0.824       7
   4  -26.64114      15.57             0        -0.057      11

VASP's OSZICAR for Mo, on the final 15×15×15 k-mesh:
       N       E                     dE             d eps       ncg     rms          rms(c)
DAV:   1    -0.266424461521E+02   -0.26642E+02   -0.16699E-01  7272   0.374E+00    0.505E-01
DAV:   2    -0.266424479854E+02   -0.18333E-05   -0.33551E-03  9464   0.650E-01    0.227E-01
DAV:   3    -0.266427082259E+02   -0.26024E-03   -0.53452E-04  9280   0.276E-01    0.750E-02
DAV:   4    -0.266427752584E+02   -0.67032E-04   -0.46792E-05  7512   0.562E-02    0.307E-02
DAV:   5    -0.266427857328E+02   -0.10474E-04   -0.11129E-05  7016   0.204E-02    0.491E-03
DAV:   6    -0.266427869098E+02   -0.11770E-05   -0.58028E-07  8856   0.597E-03    0.155E-03
DAV:   7    -0.266427867994E+02    0.11037E-06   -0.35463E-08  5144   0.168E-03
   1 F= -.26642787E+02 E0= -.26641138E+02  d E =-.329710E-02

SrMoO3, as DFT relaxed it:
Pm-3m; a 3.961, b 3.961, c 3.961, α 90.0, β 90.0, γ 90.0
Sr 1b 0.500 0.500 0.500
Mo 1a 0.000 0.000 0.000
O 3d 0.500 0.000 0.000
Sr has 12 O at 2.80 Å; Mo has 6 O at 1.98 Å.

The relaxation of SrMoO3 on the coarser k-mesh, printed by the script:
step  energy/eV  volume/Å³  force/(eV/Å)  pressure/GPa  cycles
   1  -76.89714     62.585             0        -0.894      21
   2  -76.89781     62.291             0         0.088      11
   3  -76.94655     62.291             0        -0.464       8
   4  -76.94677     62.142             0         0.043      13

VASP's OSZICAR for SrMoO3, on the final 8×8×8 k-mesh:
       N       E                     dE             d eps       ncg     rms          rms(c)
DAV:   1    -0.769723249101E+02   -0.76972E+02   -0.77881E-01  3584   0.711E+00    0.716E+00
DAV:   2    -0.769481223291E+02    0.24203E-01   -0.10529E-01  5584   0.334E+00    0.444E+00
DAV:   3    -0.769490913179E+02   -0.96899E-03   -0.14526E-02  5008   0.115E+00    0.132E+00
DAV:   4    -0.769482756762E+02    0.81564E-03   -0.27670E-03  5504   0.471E-01    0.232E-01
DAV:   5    -0.769483223372E+02   -0.46661E-04   -0.55201E-04  4336   0.114E-01    0.500E-01
DAV:   6    -0.769483169031E+02    0.54341E-05   -0.64308E-05  4592   0.478E-02    0.221E-02
DAV:   7    -0.769483169097E+02   -0.65797E-08   -0.68055E-06  5472   0.122E-02
   1 F= -.76948317E+02 E0= -.76946768E+02  d E =-.309701E-02

EuMoO3, as DFT relaxed it:
P-1; a 5.165, b 5.699, c 9.133, α 99.1, β 101.2, γ 90.2
Eu 2i 0.466 0.215 0.364
Eu 2i 0.059 0.283 0.633
Mo 2i 0.712 0.139 0.007
Mo 2i 0.712 0.610 0.002
O 2i 0.641 0.910 0.155
O 2i 0.130 0.156 0.114
O 2i 0.117 0.654 0.126
O 2i 0.370 0.580 0.834
O 2i 0.753 0.003 0.513
O 2i 0.754 0.504 0.515
Eu has 7 O at 2.24–2.67 Å; Mo has 6 O at 2.07–2.19 Å; Mo–Mo contacts of 2.51–2.69 Å.

The relaxation of EuMoO3 on the coarser k-mesh, printed by the script:
step   energy/eV  volume/Å³  force/(eV/Å)  pressure/GPa  cycles
   1  -384.80208    252.302        0.7219         1.866      67
   2  -384.80211    252.302        0.7219         1.722      75
   3  -384.97309    256.558        0.1924         0.847      30
   4  -384.98691    258.363        0.3621          0.26      25
   5  -385.00519    259.588        0.2367        -0.541      24
   6  -385.01422     258.96        0.1699        -0.021      24
   7  -385.01721    258.802        0.0908         0.109      20
   8  -385.02853    259.046        0.2387         0.138      22
   9  -384.79627    260.363        1.6705        -0.237      35
  10  -385.03459    259.298        0.1781        -0.077      26
  11   -385.0438    259.268        0.1819        -0.102      20
  12  -385.04861    259.205        0.1533         0.063      21
  13  -385.05136    259.833        0.0411        -0.165      24
  14  -385.05238    259.508        0.0738         0.074      22
  15   -385.0528    259.504        0.0204         0.246      22
  16  -385.05262    259.851        0.0283         0.127      22
  17  -385.05205    260.147        0.0096         0.155      23
  18  -385.01513    264.375        0.1475        -2.345      34
  19  -385.05129    260.437        0.0074        -0.421      25
  20  -385.05184    260.237         0.002        -0.085      23

VASP's OSZICAR for EuMoO3, on the final 7×6×4 k-mesh:
       N       E                     dE             d eps       ncg     rms          rms(c)
DAV:   1     0.408831896049E+04    0.40883E+04   -0.91936E+04 55060   0.221E+03
DAV:   2     0.652916568274E+03   -0.34354E+04   -0.30051E+04 51670   0.885E+02
DAV:   3    -0.328372100808E+03   -0.98129E+03   -0.87485E+03 70660   0.381E+02
DAV:   4    -0.478384090478E+03   -0.15001E+03   -0.14317E+03 73540   0.164E+02
DAV:   5    -0.487131386851E+03   -0.87473E+01   -0.84700E+01 84360   0.450E+01
DAV:   6    -0.487654139073E+03   -0.52275E+00   -0.51316E+00 93820   0.927E+00    0.985E+01
DAV:   7    -0.385504852210E+03    0.10215E+03   -0.59995E+01 85450   0.405E+01    0.640E+01
DAV:   8    -0.384236911730E+03    0.12679E+01   -0.41115E+01 90070   0.380E+01    0.612E+01
DAV:   9    -0.384459601904E+03   -0.22269E+00   -0.66964E+00 82320   0.165E+01    0.660E+01
DAV:  10    -0.384748626452E+03   -0.28902E+00   -0.10044E+00 83920   0.505E+00    0.692E+01
DAV:  11    -0.385012462666E+03   -0.26384E+00   -0.28081E-01 96780   0.252E+00    0.708E+01
DAV:  12    -0.384978562185E+03    0.33900E-01   -0.17687E-01 86280   0.313E+00    0.711E+01
DAV:  13    -0.388280577745E+03   -0.33020E+01   -0.55497E+00 83460   0.176E+01    0.934E+01
DAV:  14    -0.384299760161E+03    0.39808E+01   -0.11476E+01 90350   0.309E+01    0.893E+01
DAV:  15    -0.385268046630E+03   -0.96829E+00   -0.16886E+00 82470   0.905E+00    0.634E+01
DAV:  16    -0.385053428728E+03    0.21462E+00   -0.17495E+00 81070   0.830E+00    0.621E+01
DAV:  17    -0.385050425325E+03    0.30034E-02   -0.53042E-01 79610   0.415E+00    0.572E+01
DAV:  18    -0.384980444017E+03    0.69981E-01   -0.76380E-02 71650   0.141E+00    0.580E+01
DAV:  19    -0.384977477173E+03    0.29668E-02   -0.15875E-02100660   0.417E-01    0.583E+01
DAV:  20    -0.384963823748E+03    0.13653E-01   -0.35566E-03 92080   0.378E-01    0.571E+01
DAV:  21    -0.385072679313E+03   -0.10886E+00   -0.12549E-02 84770   0.100E+00    0.575E+01
DAV:  22    -0.385170499376E+03   -0.97820E-01   -0.21946E-01 88370   0.546E+00    0.510E+01
DAV:  23    -0.384842815572E+03    0.32768E+00   -0.35640E-01 87670   0.601E+00    0.458E+01
DAV:  24    -0.384861613049E+03   -0.18797E-01   -0.13258E-01 75690   0.207E+00    0.441E+01
DAV:  25    -0.384876290575E+03   -0.14678E-01   -0.15134E-02 88210   0.807E-01    0.425E+01
DAV:  26    -0.384845986841E+03    0.30304E-01   -0.12997E-02 88420   0.120E+00    0.309E+01
DAV:  27    -0.384866457084E+03   -0.20470E-01   -0.29163E-02 80000   0.140E+00    0.186E+01
DAV:  28    -0.384972074479E+03   -0.10562E+00   -0.49639E-02 84450   0.255E+00    0.139E+01
DAV:  29    -0.385025647535E+03   -0.53573E-01   -0.52798E-02 88310   0.162E+00    0.108E+01
DAV:  30    -0.385024731326E+03    0.91621E-03   -0.83690E-03 73620   0.542E-01    0.962E+00
DAV:  31    -0.385036381220E+03   -0.11650E-01   -0.13255E-02 84960   0.122E+00    0.881E+00
DAV:  32    -0.385042445825E+03   -0.60646E-02   -0.18191E-02 84530   0.744E-01    0.837E+00
DAV:  33    -0.385048125636E+03   -0.56798E-02   -0.30726E-03 85430   0.534E-01    0.720E+00
DAV:  34    -0.385062907499E+03   -0.14782E-01   -0.10364E-02 85360   0.110E+00    0.389E+00
DAV:  35    -0.385066357059E+03   -0.34496E-02   -0.51303E-03 89400   0.558E-01    0.199E+00
DAV:  36    -0.385065623248E+03    0.73381E-03   -0.94062E-04 83130   0.277E-01    0.195E+00
DAV:  37    -0.385064537230E+03    0.10860E-02   -0.66668E-04 88520   0.299E-01    0.183E+00
DAV:  38    -0.385066861905E+03   -0.23247E-02   -0.60603E-03 81590   0.517E-01    0.116E+00
DAV:  39    -0.385067749143E+03   -0.88724E-03   -0.52815E-04 81660   0.246E-01    0.903E-01
DAV:  40    -0.385068003286E+03   -0.25414E-03   -0.19754E-04 92950   0.123E-01    0.102E+00
DAV:  41    -0.385068911250E+03   -0.90796E-03   -0.12186E-03 85880   0.206E-01    0.727E-01
DAV:  42    -0.385069722198E+03   -0.81095E-03   -0.27318E-04 87180   0.194E-01    0.663E-01
DAV:  43    -0.385070529358E+03   -0.80716E-03   -0.34007E-04 85400   0.306E-01    0.371E-01
DAV:  44    -0.385070587650E+03   -0.58291E-04   -0.91279E-04 87990   0.161E-01    0.133E-01
DAV:  45    -0.385070636040E+03   -0.48391E-04   -0.78762E-05 67560   0.577E-02    0.107E-01
DAV:  46    -0.385070672407E+03   -0.36367E-04   -0.21466E-05 52690   0.562E-02    0.747E-02
DAV:  47    -0.385070700271E+03   -0.27863E-04   -0.69200E-05 62180   0.701E-02    0.850E-02
DAV:  48    -0.385070722793E+03   -0.22523E-04   -0.41541E-05 59900   0.775E-02    0.137E-01
DAV:  49    -0.385070726097E+03   -0.33041E-05   -0.18469E-05 48700   0.457E-02
   1 F= -.38507073E+03 E0= -.38504118E+03  d E =-.591020E-01  mag=    25.7100

SrMo5O8, as DFT relaxed it:
P21/c; a 7.517, b 9.137, c 9.934, α 90.0, β 109.3, γ 90.0
Sr 4e 0.253 0.504 0.539
Mo 4e 0.609 0.887 0.483
Mo 4e 0.379 0.884 0.681
Mo 4e 0.176 0.874 0.387
Mo 4e 0.813 0.868 0.300
Mo 4e 0.998 0.878 0.586
O 4e 0.394 0.006 0.840
O 4e 0.004 0.777 0.936
O 4e 0.991 0.000 0.235
O 4e 0.401 0.745 0.020
O 4e 0.798 0.751 0.118
O 4e 0.201 0.753 0.217
O 4e 0.602 0.759 0.827
O 4e 0.384 0.999 0.331
Sr has 10 O at 2.52–2.94 Å; Mo has 4 or 5 O at 1.91–2.15 Å; Mo–Mo contacts of 2.58–2.83 Å.

The relaxation of SrMo5O8 on the coarser k-mesh, printed by the script:
step   energy/eV  volume/Å³  force/(eV/Å)  pressure/GPa  cycles
   1  -919.92666    657.614        0.3888        -3.057      11
   2  -919.35849    644.654        2.6069         0.402      12
   3   -920.0214    641.789        0.5454         1.937      12
   4  -919.86581     642.66        1.0888         1.208      14
   5  -920.09734    645.078        0.3293         0.376      14
   6  -920.11274    644.822        0.2008         0.664      14
   7  -920.12244    643.773        0.0611         0.949      15
   8  -920.12443     644.03        0.0459         0.893      15
   9  -920.12525    644.109         0.005         0.881      16

VASP's OSZICAR for SrMo5O8, on the final 4×3×3 k-mesh:
       N       E                     dE             d eps       ncg     rms          rms(c)
DAV:   1    -0.921803791023E+03   -0.92180E+03   -0.15402E+01 13830   0.193E+01    0.181E+01
DAV:   2    -0.921494782651E+03    0.30901E+00   -0.87648E+00 14946   0.205E+01    0.116E+01
DAV:   3    -0.920198556188E+03    0.12962E+01   -0.25685E+00 15189   0.110E+01    0.687E+00
DAV:   4    -0.920195971200E+03    0.25850E-02   -0.70649E-01 14001   0.521E+00    0.219E+00
DAV:   5    -0.920153396538E+03    0.42575E-01   -0.18096E-01 13884   0.362E+00    0.100E+00
DAV:   6    -0.920152252472E+03    0.11441E-02   -0.55153E-02 14064   0.134E+00    0.377E-01
DAV:   7    -0.920153782735E+03   -0.15303E-02   -0.84259E-03 14379   0.393E-01    0.267E-01
DAV:   8    -0.920153875408E+03   -0.92673E-04   -0.10749E-03 14190   0.220E-01    0.152E-01
DAV:   9    -0.920153902534E+03   -0.27126E-04   -0.23473E-04 12615   0.114E-01    0.651E-02
DAV:  10    -0.920153890915E+03    0.11619E-04   -0.67287E-05  8628   0.640E-02
   1 F= -.92015389E+03 E0= -.92015389E+03  d E =-.724033E-10
